# Excerpts of the magnetic runs: LiGaPdI4

The nominal charges in LiGaPdI4 are Li +1, Ga +1, Pd +2 and I -1.

Starting structure, polymorph S258, as r²SCAN+rVV10 relaxed it
atoms  volume (Å³ an atom)
14     31.285

Our DFT code, linear response in r²SCAN+U, polymorph S258, in a first state, with U in = Pd 4.0 eV, cell repeated 2×1×1
Crystal: 28 atoms, lattice volume = 875.980 Å³
Pd (atom 4 and its equivalents): n₀ = 9.4014, χ₀ = -0.1749 eV⁻¹, χ = -0.0888 eV⁻¹, U = 5.539 eV
Pd (atom 5 and its equivalents): n₀ = 9.4009, χ₀ = -0.1751 eV⁻¹, χ = -0.0889 eV⁻¹, U = 5.536 eV

U by element, polymorph S258. The U used comes from the state before the last search, as the mean over that element's sites, and the last column is how far it moves when recalculated in that search's lowest state
element  U used (eV)  from             change (eV)
Pd       5.54         linear response  no usable value

Occupation-matrix control in r²SCAN+U, polymorph S258, Pd with 8 electrons: 12 of 12 starts converged, and the lowest 12 end within 1 meV an ion of each other
above lowest (eV an ion)  gap (eV)  moments (μB)
0.0000                    0.99      Pd +0.00,+0.00

Our DFT code, U-ramping in r²SCAN+U, polymorph S258 (some columns)
ramp step   1: up U = 0.0000 eV  F+E_penalty+E_count = -82195.99218649 eV  (n_scf = 18, accepted)
ramp step   2: up U = 0.2500 eV  F+E_penalty+E_count = -82195.83621765 eV  (n_scf = 9, accepted)
ramp step   3: up U = 0.5000 eV  F+E_penalty+E_count = -82195.68182161 eV  (n_scf = 9, accepted)
ramp step   4: up U = 1.0000 eV  F+E_penalty+E_count = -82195.37775962 eV  (n_scf = 10, accepted)
ramp step   5: up U = 1.5000 eV  F+E_penalty+E_count = -82195.08002293 eV  (n_scf = 10, accepted)
ramp step   6: up U = 2.2500 eV  F+E_penalty+E_count = -82194.64532061 eV  (n_scf = 11, accepted)
ramp step   7: up U = 3.0000 eV  F+E_penalty+E_count = -82194.22494531 eV  (n_scf = 11, accepted)
ramp step   8: up U = 3.7500 eV  F+E_penalty+E_count = -82193.81892167 eV  (n_scf = 11, accepted)
ramp step   9: up U = 4.5000 eV  F+E_penalty+E_count = -82193.42724095 eV  (n_scf = 11, accepted)
ramp step  10: up U = 5.2500 eV  F+E_penalty+E_count = -82193.04985497 eV  (n_scf = 11, accepted)
ramp step  11: up U = 5.5400 eV  F+E_penalty+E_count = -82192.90774650 eV  (n_scf = 10, accepted)

The routes to the ground state at that U, polymorph S258. Each is named for its start, which the run is free to leave. The fillings tried have the nominal charge's count of electrons, or one within an electron of it. Where none of them beat the state that the search began with, an element's lowest filling is that state's
route                          E (eV)        gap (eV)  moments (μB)
lowest of all                  -82192.90775  0.988     Pd -0.00,+0.00
each element's lowest filling  -82192.90775  0.988     Pd +0.00,+0.00
Our code's search              -82192.90775  0.988     Pd +0.00,+0.00
U-ramping                      -82192.90775  0.988     Pd -0.00,+0.00

Starting structure, polymorph F2-1, as r²SCAN+rVV10 relaxed it
atoms  volume (Å³ an atom)
56     30.784

Our DFT code, linear response in r²SCAN+U, polymorph F2-1, in a first state, with U in = Pd 4.0 eV, cell repeated 1×1×1
Crystal: 56 atoms, lattice volume = 1723.893 Å³
Pd (atom 16 and its equivalents): n₀ = 9.4568, χ₀ = -0.1702 eV⁻¹, χ = -0.0858 eV⁻¹, U = 5.762 eV
Pd (atom 17 and its equivalents): n₀ = 9.4526, χ₀ = -0.1712 eV⁻¹, χ = -0.0860 eV⁻¹, U = 5.761 eV
Pd (atom 18 and its equivalents): n₀ = 9.4577, χ₀ = -0.1669 eV⁻¹, χ = -0.0847 eV⁻¹, U = 5.798 eV
Pd (atom 19 and its equivalents): n₀ = 9.4588, χ₀ = -0.1720 eV⁻¹, χ = -0.0864 eV⁻¹, U = 5.747 eV
Pd (atom 20 and its equivalents): n₀ = 9.4576, χ₀ = -0.1670 eV⁻¹, χ = -0.0847 eV⁻¹, U = 5.800 eV
Pd (atom 21 and its equivalents): n₀ = 9.4585, χ₀ = -0.1721 eV⁻¹, χ = -0.0864 eV⁻¹, U = 5.742 eV
Pd (atom 22 and its equivalents): n₀ = 9.4565, χ₀ = -0.1703 eV⁻¹, χ = -0.0858 eV⁻¹, U = 5.757 eV
Pd (atom 23 and its equivalents): n₀ = 9.4521, χ₀ = -0.1715 eV⁻¹, χ = -0.0861 eV⁻¹, U = 5.757 eV

U by element, polymorph F2-1. The U used comes from the state before the last search, as the mean over that element's sites, and the last column is how far it moves when recalculated in that search's lowest state
element  U used (eV)  from             change (eV)
Pd       5.77         linear response  no usable value

Occupation-matrix control in r²SCAN+U, polymorph F2-1, Pd with 8 electrons: 12 of 12 starts converged, and the lowest 12 end within 1 meV an ion of each other
above lowest (eV an ion)  gap (eV)  moments (μB)
0.0000                    0.76      Pd |m| 0.00 to 0.00

Our DFT code, U-ramping in r²SCAN+U, polymorph F2-1 (some columns)
ramp step   1: up U = 0.0000 eV  F+E_penalty+E_count = -328784.78476088 eV  (n_scf = 19, accepted)
ramp step   2: up U = 0.2500 eV  F+E_penalty+E_count = -328784.19830587 eV  (n_scf = 10, accepted)
ramp step   3: up U = 0.5000 eV  F+E_penalty+E_count = -328783.61839097 eV  (n_scf = 10, accepted)
ramp step   4: up U = 1.0000 eV  F+E_penalty+E_count = -328782.47815049 eV  (n_scf = 11, accepted)
ramp step   5: up U = 1.5000 eV  F+E_penalty+E_count = -328781.36397490 eV  (n_scf = 11, accepted)
ramp step   6: up U = 2.2500 eV  F+E_penalty+E_count = -328779.74142061 eV  (n_scf = 12, accepted)
ramp step   7: up U = 3.0000 eV  F+E_penalty+E_count = -328778.17703921 eV  (n_scf = 12, accepted)
ramp step   8: up U = 3.7500 eV  F+E_penalty+E_count = -328776.67042495 eV  (n_scf = 12, accepted)
ramp step   9: up U = 4.5000 eV  F+E_penalty+E_count = -328775.22104740 eV  (n_scf = 12, accepted)
ramp step  10: up U = 5.2500 eV  F+E_penalty+E_count = -328773.82823269 eV  (n_scf = 12, accepted)
ramp step  11: up U = 5.7700 eV  F+E_penalty+E_count = -328772.89532079 eV  (n_scf = 11, accepted)

The routes to the ground state at that U, polymorph F2-1. Each is named for its start, which the run is free to leave. The fillings tried have the nominal charge's count of electrons, or one within an electron of it. Where none of them beat the state that the search began with, an element's lowest filling is that state's
route                          E (eV)         gap (eV)  moments (μB)
lowest of all                  -328772.89532  0.764     Pd -0.00,-0.00,-0.00,+0.00,-0.00,+0.00,-0.00,-0.00
each element's lowest filling  -328772.89532  0.764     Pd -0.00,+0.00,+0.00,-0.00,-0.00,+0.00,+0.00,-0.00
Our code's search              -328772.89532  0.764     Pd +0.00,+0.00,+0.00,+0.00,+0.00,+0.00,+0.00,+0.00
U-ramping                      -328772.89532  0.764     Pd +0.00,-0.00,-0.00,+0.00,-0.00,-0.00,+0.00,-0.00

Starting structure, polymorph F2 (state F2-2), as r²SCAN+rVV10 relaxed it
atoms  volume (Å³ an atom)
56     30.769

Our DFT code, linear response in r²SCAN+U, polymorph F2, in a first state, with U in = Pd 4.0 eV, cell repeated 1×1×1
Crystal: 56 atoms, lattice volume = 1723.092 Å³
Pd (atom 16 and its equivalents): n₀ = 9.4583, χ₀ = -0.1704 eV⁻¹, χ = -0.0858 eV⁻¹, U = 5.762 eV
Pd (atom 17 and its equivalents): n₀ = 9.4554, χ₀ = -0.1707 eV⁻¹, χ = -0.0859 eV⁻¹, U = 5.764 eV
Pd (atom 18 and its equivalents): n₀ = 9.4608, χ₀ = -0.1699 eV⁻¹, χ = -0.0855 eV⁻¹, U = 5.794 eV
Pd (atom 19 and its equivalents): n₀ = 9.4646, χ₀ = -0.1681 eV⁻¹, χ = -0.0850 eV⁻¹, U = 5.793 eV
Pd (atom 20 and its equivalents): n₀ = 9.4794, χ₀ = -0.1629 eV⁻¹, χ = -0.0828 eV⁻¹, U = 5.928 eV
Pd (atom 21 and its equivalents): n₀ = 9.4692, χ₀ = -0.1667 eV⁻¹, χ = -0.0846 eV⁻¹, U = 5.800 eV
Pd (atom 22 and its equivalents): n₀ = 9.4570, χ₀ = -0.1713 eV⁻¹, χ = -0.0860 eV⁻¹, U = 5.769 eV
Pd (atom 23 and its equivalents): n₀ = 9.4470, χ₀ = -0.1769 eV⁻¹, χ = -0.0878 eV⁻¹, U = 5.720 eV

U by element, polymorph F2. The U used comes from the state before the last search, as the mean over that element's sites, and the last column is how far it moves when recalculated in that search's lowest state
element  U used (eV)  from             change (eV)
Pd       5.79         linear response  no usable value

Occupation-matrix control in r²SCAN+U, polymorph F2, Pd with 8 electrons: 12 of 12 starts converged, and the lowest 12 end within 1 meV an ion of each other
above lowest (eV an ion)  gap (eV)  moments (μB)
0.0000                    0.76      Pd |m| 0.00 to 0.00

Our DFT code, U-ramping in r²SCAN+U, polymorph F2 (some columns)
ramp step   1: up U = 0.0000 eV  F+E_penalty+E_count = -328784.55522092 eV  (n_scf = 20, accepted)
ramp step   2: up U = 0.2500 eV  F+E_penalty+E_count = -328783.97218177 eV  (n_scf = 10, accepted)
ramp step   3: up U = 0.5000 eV  F+E_penalty+E_count = -328783.39572733 eV  (n_scf = 10, accepted)
ramp step   4: up U = 1.0000 eV  F+E_penalty+E_count = -328782.26253093 eV  (n_scf = 11, accepted)
ramp step   5: up U = 1.5000 eV  F+E_penalty+E_count = -328781.15554625 eV  (n_scf = 11, accepted)
ramp step   6: up U = 2.2500 eV  F+E_penalty+E_count = -328779.54400965 eV  (n_scf = 12, accepted)
ramp step   7: up U = 3.0000 eV  F+E_penalty+E_count = -328777.99086574 eV  (n_scf = 12, accepted)
ramp step   8: up U = 3.7500 eV  F+E_penalty+E_count = -328776.49564680 eV  (n_scf = 12, accepted)
ramp step   9: up U = 4.5000 eV  F+E_penalty+E_count = -328775.05776374 eV  (n_scf = 12, accepted)
ramp step  10: up U = 5.2500 eV  F+E_penalty+E_count = -328773.67648743 eV  (n_scf = 12, accepted)
ramp step  11: up U = 5.7900 eV  F+E_penalty+E_count = -328772.71653078 eV  (n_scf = 11, accepted)

The routes to the ground state at that U, polymorph F2. Each is named for its start, which the run is free to leave. The fillings tried have the nominal charge's count of electrons, or one within an electron of it. Where none of them beat the state that the search began with, an element's lowest filling is that state's
route                          E (eV)         gap (eV)  moments (μB)
lowest of all                  -328772.71653  0.764     Pd -0.00,-0.00,-0.00,-0.00,+0.00,+0.00,-0.00,-0.00
each element's lowest filling  -328772.71649  0.764     Pd -0.00,+0.00,+0.00,+0.00,+0.00,+0.00,+0.00,-0.00
Our code's search              -328772.71653  0.764     Pd +0.00,+0.00,+0.00,+0.00,+0.00,+0.00,+0.00,+0.00
U-ramping                      -328772.71653  0.764     Pd -0.00,+0.00,+0.00,+0.00,+0.00,-0.00,+0.00,+0.00

Starting structure, polymorph F3 (state F3-1), as r²SCAN+rVV10 relaxed it
atoms  volume (Å³ an atom)
28     31.042

Our DFT code, linear response in r²SCAN+U, polymorph F3, in a first state, with U in = Pd 4.0 eV, cell repeated 1×1×1
Crystal: 28 atoms, lattice volume = 869.166 Å³
Pd (atom 8 and its equivalents): n₀ = 9.4402, χ₀ = -0.1680 eV⁻¹, χ = -0.0859 eV⁻¹, U = 5.680 eV
Pd (atom 9 and its equivalents): n₀ = 9.4397, χ₀ = -0.1680 eV⁻¹, χ = -0.0859 eV⁻¹, U = 5.681 eV
Pd (atom 10 and its equivalents): n₀ = 9.4397, χ₀ = -0.1679 eV⁻¹, χ = -0.0858 eV⁻¹, U = 5.684 eV
Pd (atom 11 and its equivalents): n₀ = 9.4388, χ₀ = -0.1682 eV⁻¹, χ = -0.0860 eV⁻¹, U = 5.679 eV

U by element, polymorph F3. The U used comes from the state before the last search, as the mean over that element's sites, and the last column is how far it moves when recalculated in that search's lowest state
element  U used (eV)  from             change (eV)
Pd       5.68         linear response  no usable value

Occupation-matrix control in r²SCAN+U, polymorph F3, Pd with 8 electrons: 12 of 12 starts converged, and the lowest 12 end within 1 meV an ion of each other
above lowest (eV an ion)  gap (eV)  moments (μB)
0.0000                    1.04      Pd |m| 0.00 to 0.00

Our DFT code, U-ramping in r²SCAN+U, polymorph F3 (some columns)
ramp step   1: up U = 0.0000 eV  F+E_penalty+E_count = -164392.39174900 eV  (n_scf = 18, accepted)
ramp step   2: up U = 0.2500 eV  F+E_penalty+E_count = -164392.09320473 eV  (n_scf = 10, accepted)
ramp step   3: up U = 0.5000 eV  F+E_penalty+E_count = -164391.79783752 eV  (n_scf = 10, accepted)
ramp step   4: up U = 1.0000 eV  F+E_penalty+E_count = -164391.21665122 eV  (n_scf = 10, accepted)
ramp step   5: up U = 1.5000 eV  F+E_penalty+E_count = -164390.64821995 eV  (n_scf = 10, accepted)
ramp step   6: up U = 2.2500 eV  F+E_penalty+E_count = -164389.81953302 eV  (n_scf = 11, accepted)
ramp step   7: up U = 3.0000 eV  F+E_penalty+E_count = -164389.01961649 eV  (n_scf = 11, accepted)
ramp step   8: up U = 3.7500 eV  F+E_penalty+E_count = -164388.24842636 eV  (n_scf = 11, accepted)
ramp step   9: up U = 4.5000 eV  F+E_penalty+E_count = -164387.50583623 eV  (n_scf = 11, accepted)
ramp step  10: up U = 5.2500 eV  F+E_penalty+E_count = -164386.79162765 eV  (n_scf = 11, accepted)
ramp step  11: up U = 5.6800 eV  F+E_penalty+E_count = -164386.39483043 eV  (n_scf = 10, accepted)

The routes to the ground state at that U, polymorph F3. Each is named for its start, which the run is free to leave. The fillings tried have the nominal charge's count of electrons, or one within an electron of it. Where none of them beat the state that the search began with, an element's lowest filling is that state's
route                          E (eV)         gap (eV)  moments (μB)
lowest of all                  -164386.39483  1.042     Pd +0.00,+0.00,-0.00,+0.00
each element's lowest filling  -164386.39482  1.042     Pd +0.00,+0.00,+0.00,+0.00
Our code's search              -164386.39483  1.042     Pd +0.00,+0.00,+0.00,+0.00
U-ramping                      -164386.39483  1.042     Pd -0.00,-0.00,-0.00,+0.00

Starting structure, polymorph S16, as r²SCAN+rVV10 relaxed it
atoms  volume (Å³ an atom)
14     30.528

Our DFT code, linear response in r²SCAN+U, polymorph S16, in a first state, with U in = Pd 4.0 eV, cell repeated 1×1×1
Crystal: 14 atoms, lattice volume = 427.388 Å³
Pd (atom 4 and its equivalents): n₀ = 9.4760, χ₀ = -0.1531 eV⁻¹, χ = -0.0826 eV⁻¹, U = 5.563 eV

U by element, polymorph S16. The U used comes from the state before the last search, as the mean over that element's sites, and the last column is how far it moves when recalculated in that search's lowest state
element  U used (eV)  from             change (eV)
Pd       5.56         linear response  no usable value

Occupation-matrix control in r²SCAN+U, polymorph S16, Pd with 8 electrons: 12 of 12 starts converged, and the lowest 12 end within 1 meV an ion of each other
above lowest (eV an ion)  gap (eV)  moments (μB)
0.0000                    1.16      Pd +0.00,+0.00

Our DFT code, U-ramping in r²SCAN+U, polymorph S16 (some columns)
ramp step   1: up U = 0.0000 eV  F+E_penalty+E_count = -82196.04871870 eV  (n_scf = 19, accepted)
ramp step   2: up U = 0.2500 eV  F+E_penalty+E_count = -82195.91909189 eV  (n_scf = 9, accepted)
ramp step   3: up U = 0.5000 eV  F+E_penalty+E_count = -82195.79081789 eV  (n_scf = 9, accepted)
ramp step   4: up U = 1.0000 eV  F+E_penalty+E_count = -82195.53825634 eV  (n_scf = 10, accepted)
ramp step   5: up U = 1.5000 eV  F+E_penalty+E_count = -82195.29091216 eV  (n_scf = 10, accepted)
ramp step   6: up U = 2.2500 eV  F+E_penalty+E_count = -82194.92948921 eV  (n_scf = 10, accepted)
ramp step   7: up U = 3.0000 eV  F+E_penalty+E_count = -82194.57941680 eV  (n_scf = 10, accepted)
ramp step   8: up U = 3.7500 eV  F+E_penalty+E_count = -82194.24060969 eV  (n_scf = 10, accepted)
ramp step   9: up U = 4.5000 eV  F+E_penalty+E_count = -82193.91306042 eV  (n_scf = 10, accepted)
ramp step  10: up U = 5.2500 eV  F+E_penalty+E_count = -82193.59681153 eV  (n_scf = 10, accepted)
ramp step  11: up U = 5.5600 eV  F+E_penalty+E_count = -82193.46941134 eV  (n_scf = 10, accepted)

The routes to the ground state at that U, polymorph S16. Each is named for its start, which the run is free to leave. The fillings tried have the nominal charge's count of electrons, or one within an electron of it. Where none of them beat the state that the search began with, an element's lowest filling is that state's
route                          E (eV)        gap (eV)  moments (μB)
lowest of all                  -82193.46941  1.16      Pd +0.00,+0.00
each element's lowest filling  -82193.46941  1.16      Pd +0.00,+0.00
Our code's search              -82193.46941  1.16      Pd +0.00,+0.00
U-ramping                      -82193.46941  1.16      Pd +0.00,+0.00

Starting structure, polymorph S297, as r²SCAN+rVV10 relaxed it
atoms  volume (Å³ an atom)
14     31.506

Our DFT code, linear response in r²SCAN+U, polymorph S297, in a first state, with U in = Pd 4.0 eV, cell repeated 2×1×1
Crystal: 28 atoms, lattice volume = 882.161 Å³
Pd (atom 4 and its equivalents): n₀ = 9.4136, χ₀ = -0.1709 eV⁻¹, χ = -0.0873 eV⁻¹, U = 5.601 eV

U by element, polymorph S297. The U used comes from the state before the last search, as the mean over that element's sites, and the last column is how far it moves when recalculated in that search's lowest state
element  U used (eV)  from             change (eV)
Pd       5.6          linear response  no usable value

Occupation-matrix control in r²SCAN+U, polymorph S297, Pd with 8 electrons: 12 of 12 starts converged, and the lowest 12 end within 1 meV an ion of each other
above lowest (eV an ion)  gap (eV)  moments (μB)
0.0000                    0.99      Pd -0.00,-0.00

Our DFT code, U-ramping in r²SCAN+U, polymorph S297 (some columns)
ramp step   1: up U = 0.0000 eV  F+E_penalty+E_count = -82195.96134982 eV  (n_scf = 18, accepted)
ramp step   2: up U = 0.2500 eV  F+E_penalty+E_count = -82195.80788785 eV  (n_scf = 9, accepted)
ramp step   3: up U = 0.5000 eV  F+E_penalty+E_count = -82195.65599033 eV  (n_scf = 10, accepted)
ramp step   4: up U = 1.0000 eV  F+E_penalty+E_count = -82195.35689849 eV  (n_scf = 10, accepted)
ramp step   5: up U = 1.5000 eV  F+E_penalty+E_count = -82195.06409272 eV  (n_scf = 10, accepted)
ramp step   6: up U = 2.2500 eV  F+E_penalty+E_count = -82194.63670305 eV  (n_scf = 11, accepted)
ramp step   7: up U = 3.0000 eV  F+E_penalty+E_count = -82194.22352472 eV  (n_scf = 11, accepted)
ramp step   8: up U = 3.7500 eV  F+E_penalty+E_count = -82193.82456423 eV  (n_scf = 11, accepted)
ramp step   9: up U = 4.5000 eV  F+E_penalty+E_count = -82193.43979423 eV  (n_scf = 11, accepted)
ramp step  10: up U = 5.2500 eV  F+E_penalty+E_count = -82193.06914824 eV  (n_scf = 11, accepted)
ramp step  11: up U = 5.6000 eV  F+E_penalty+E_count = -82192.90098444 eV  (n_scf = 10, accepted)

The routes to the ground state at that U, polymorph S297. Each is named for its start, which the run is free to leave. The fillings tried have the nominal charge's count of electrons, or one within an electron of it. Where none of them beat the state that the search began with, an element's lowest filling is that state's
route                          E (eV)        gap (eV)  moments (μB)
lowest of all                  -82192.90098  0.992     Pd -0.00,-0.00
each element's lowest filling  -82192.90098  0.992     Pd +0.00,+0.00
Our code's search              -82192.90098  0.992     Pd +0.00,+0.00
U-ramping                      -82192.90098  0.992     Pd +0.00,+0.00

Starting structure, polymorph S306, as r²SCAN+rVV10 relaxed it
atoms  volume (Å³ an atom)
14     32.461

Our DFT code, linear response in r²SCAN+U, polymorph S306, in a first state, with U in = Pd 4.0 eV, cell repeated 1×1×1
Crystal: 14 atoms, lattice volume = 454.450 Å³
Pd (atom 4 and its equivalents): n₀ = 9.4210, χ₀ = -0.1711 eV⁻¹, χ = -0.0875 eV⁻¹, U = 5.565 eV
Pd (atom 5 and its equivalents): n₀ = 9.4238, χ₀ = -0.1707 eV⁻¹, χ = -0.0871 eV⁻¹, U = 5.616 eV

U by element, polymorph S306. The U used comes from the state before the last search, as the mean over that element's sites, and the last column is how far it moves when recalculated in that search's lowest state
element  U used (eV)  from             change (eV)
Pd       5.59         linear response  no usable value

Occupation-matrix control in r²SCAN+U, polymorph S306, Pd with 8 electrons: 12 of 12 starts converged, and the lowest 12 end within 1 meV an ion of each other
above lowest (eV an ion)  gap (eV)  moments (μB)
0.0000                    1.34      Pd -0.00,+0.00

Our DFT code, U-ramping in r²SCAN+U, polymorph S306 (some columns)
ramp step   1: up U = 0.0000 eV  F+E_penalty+E_count = -82196.16091743 eV  (n_scf = 18, accepted)
ramp step   2: up U = 0.2500 eV  F+E_penalty+E_count = -82196.00966773 eV  (n_scf = 10, accepted)
ramp step   3: up U = 0.5000 eV  F+E_penalty+E_count = -82195.85996179 eV  (n_scf = 10, accepted)
ramp step   4: up U = 1.0000 eV  F+E_penalty+E_count = -82195.56518393 eV  (n_scf = 10, accepted)
ramp step   5: up U = 1.5000 eV  F+E_penalty+E_count = -82195.27658834 eV  (n_scf = 10, accepted)
ramp step   6: up U = 2.2500 eV  F+E_penalty+E_count = -82194.85529077 eV  (n_scf = 11, accepted)
ramp step   7: up U = 3.0000 eV  F+E_penalty+E_count = -82194.44790100 eV  (n_scf = 11, accepted)
ramp step   8: up U = 3.7500 eV  F+E_penalty+E_count = -82194.05439052 eV  (n_scf = 11, accepted)
ramp step   9: up U = 4.5000 eV  F+E_penalty+E_count = -82193.67470376 eV  (n_scf = 11, accepted)
ramp step  10: up U = 5.2500 eV  F+E_penalty+E_count = -82193.30875376 eV  (n_scf = 11, accepted)
ramp step  11: up U = 5.5900 eV  F+E_penalty+E_count = -82193.14735016 eV  (n_scf = 10, accepted)

The routes to the ground state at that U, polymorph S306. Each is named for its start, which the run is free to leave. The fillings tried have the nominal charge's count of electrons, or one within an electron of it. Where none of them beat the state that the search began with, an element's lowest filling is that state's
route                          E (eV)        gap (eV)  moments (μB)
lowest of all                  -82193.14735  1.341     Pd -0.00,+0.00
each element's lowest filling  -82193.14735  1.341     Pd +0.00,+0.00
Our code's search              -82193.14735  1.341     Pd +0.00,+0.00
U-ramping                      -82193.14735  1.341     Pd -0.00,+0.00

Starting structure, polymorph S41, as r²SCAN+rVV10 relaxed it
atoms  volume (Å³ an atom)
14     30.937

Our DFT code, linear response in r²SCAN+U, polymorph S41, in a first state, with U in = Pd 4.0 eV, cell repeated 1×1×1
Crystal: 14 atoms, lattice volume = 433.121 Å³
Pd (atom 4 and its equivalents): n₀ = 9.4425, χ₀ = -0.1680 eV⁻¹, χ = -0.0858 eV⁻¹, U = 5.683 eV
Pd (atom 5 and its equivalents): n₀ = 9.4421, χ₀ = -0.1681 eV⁻¹, χ = -0.0859 eV⁻¹, U = 5.682 eV

U by element, polymorph S41. The U used comes from the state before the last search, as the mean over that element's sites, and the last column is how far it moves when recalculated in that search's lowest state
element  U used (eV)  from             change (eV)
Pd       5.68         linear response  no usable value

Occupation-matrix control in r²SCAN+U, polymorph S41, Pd with 8 electrons: 12 of 12 starts converged, and the lowest 12 end within 1 meV an ion of each other
above lowest (eV an ion)  gap (eV)  moments (μB)
0.0000                    0.83      Pd +0.00,+0.00

Our DFT code, U-ramping in r²SCAN+U, polymorph S41 (some columns)
ramp step   1: up U = 0.0000 eV  F+E_penalty+E_count = -82196.16919294 eV  (n_scf = 18, accepted)
ramp step   2: up U = 0.2500 eV  F+E_penalty+E_count = -82196.02044361 eV  (n_scf = 10, accepted)
ramp step   3: up U = 0.5000 eV  F+E_penalty+E_count = -82195.87328054 eV  (n_scf = 10, accepted)
ramp step   4: up U = 1.0000 eV  F+E_penalty+E_count = -82195.58372200 eV  (n_scf = 10, accepted)
ramp step   5: up U = 1.5000 eV  F+E_penalty+E_count = -82195.30053281 eV  (n_scf = 10, accepted)
ramp step   6: up U = 2.2500 eV  F+E_penalty+E_count = -82194.88771440 eV  (n_scf = 11, accepted)
ramp step   7: up U = 3.0000 eV  F+E_penalty+E_count = -82194.48926388 eV  (n_scf = 11, accepted)
ramp step   8: up U = 3.7500 eV  F+E_penalty+E_count = -82194.10515891 eV  (n_scf = 11, accepted)
ramp step   9: up U = 4.5000 eV  F+E_penalty+E_count = -82193.73533534 eV  (n_scf = 10, accepted)
ramp step  10: up U = 5.2500 eV  F+E_penalty+E_count = -82193.37968260 eV  (n_scf = 10, accepted)
ramp step  11: up U = 5.6800 eV  F+E_penalty+E_count = -82193.18210659 eV  (n_scf = 10, accepted)

The routes to the ground state at that U, polymorph S41. Each is named for its start, which the run is free to leave. The fillings tried have the nominal charge's count of electrons, or one within an electron of it. Where none of them beat the state that the search began with, an element's lowest filling is that state's
route                          E (eV)        gap (eV)  moments (μB)
lowest of all                  -82193.18211  0.826     Pd -0.00,+0.00
each element's lowest filling  -82193.18211  0.826     Pd +0.00,+0.00
Our code's search              -82193.18211  0.826     Pd +0.00,+0.00
U-ramping                      -82193.18211  0.826     Pd +0.00,+0.00

Starting structure, polymorph S589, as r²SCAN+rVV10 relaxed it
atoms  volume (Å³ an atom)
14     31.272

Our DFT code, linear response in r²SCAN+U, polymorph S589, in a first state, with U in = Pd 4.0 eV, cell repeated 1×1×1
Crystal: 14 atoms, lattice volume = 437.803 Å³
Pd (atom 4 and its equivalents): n₀ = 9.4263, χ₀ = -0.1682 eV⁻¹, χ = -0.0861 eV⁻¹, U = 5.656 eV

U by element, polymorph S589. The U used comes from the state before the last search, as the mean over that element's sites, and the last column is how far it moves when recalculated in that search's lowest state
element  U used (eV)  from             change (eV)
Pd       5.66         linear response  no usable value

Occupation-matrix control in r²SCAN+U, polymorph S589, Pd with 8 electrons: 12 of 12 starts converged, and the lowest 12 end within 1 meV an ion of each other
above lowest (eV an ion)  gap (eV)  moments (μB)
0.0000                    1.08      Pd +0.00,+0.00

Our DFT code, U-ramping in r²SCAN+U, polymorph S589 (some columns)
ramp step   1: up U = 0.0000 eV  F+E_penalty+E_count = -82196.03141515 eV  (n_scf = 18, accepted)
ramp step   2: up U = 0.2500 eV  F+E_penalty+E_count = -82195.87919198 eV  (n_scf = 9, accepted)
ramp step   3: up U = 0.5000 eV  F+E_penalty+E_count = -82195.72857168 eV  (n_scf = 9, accepted)
ramp step   4: up U = 1.0000 eV  F+E_penalty+E_count = -82195.43214858 eV  (n_scf = 10, accepted)
ramp step   5: up U = 1.5000 eV  F+E_penalty+E_count = -82195.14216197 eV  (n_scf = 10, accepted)
ramp step   6: up U = 2.2500 eV  F+E_penalty+E_count = -82194.71927686 eV  (n_scf = 10, accepted)
ramp step   7: up U = 3.0000 eV  F+E_penalty+E_count = -82194.31092243 eV  (n_scf = 11, accepted)
ramp step   8: up U = 3.7500 eV  F+E_penalty+E_count = -82193.91708712 eV  (n_scf = 10, accepted)
ramp step   9: up U = 4.5000 eV  F+E_penalty+E_count = -82193.53771941 eV  (n_scf = 10, accepted)
ramp step  10: up U = 5.2500 eV  F+E_penalty+E_count = -82193.17272233 eV  (n_scf = 10, accepted)
ramp step  11: up U = 5.6600 eV  F+E_penalty+E_count = -82192.97921546 eV  (n_scf = 10, accepted)

The routes to the ground state at that U, polymorph S589. Each is named for its start, which the run is free to leave. The fillings tried have the nominal charge's count of electrons, or one within an electron of it. Where none of them beat the state that the search began with, an element's lowest filling is that state's
route                          E (eV)        gap (eV)  moments (μB)
lowest of all                  -82192.97922  1.076     Pd +0.00,+0.00
each element's lowest filling  -82192.97921  1.077     Pd +0.00,+0.00
Our code's search              -82192.97922  1.076     Pd +0.00,+0.00
U-ramping                      -82192.97922  1.076     Pd +0.00,+0.00

Starting structure, polymorph S622, as r²SCAN+rVV10 relaxed it
atoms  volume (Å³ an atom)
28     31.225

Our DFT code, linear response in r²SCAN+U, polymorph S622, in a first state, with U in = Pd 4.0 eV, cell repeated 1×1×1
Crystal: 28 atoms, lattice volume = 874.313 Å³
Pd (atom 8 and its equivalents): n₀ = 9.4311, χ₀ = -0.1689 eV⁻¹, χ = -0.0859 eV⁻¹, U = 5.698 eV
Pd (atom 10 and its equivalents): n₀ = 9.4264, χ₀ = -0.1695 eV⁻¹, χ = -0.0861 eV⁻¹, U = 5.697 eV

U by element, polymorph S622. The U used comes from the state before the last search, as the mean over that element's sites, and the last column is how far it moves when recalculated in that search's lowest state
element  U used (eV)  from             change (eV)
Pd       5.7          linear response  no usable value

Occupation-matrix control in r²SCAN+U, polymorph S622, Pd with 8 electrons: 12 of 12 starts converged, and the lowest 12 end within 1 meV an ion of each other
above lowest (eV an ion)  gap (eV)  moments (μB)
0.0000                    0.88      Pd |m| 0.00 to 0.00

Our DFT code, U-ramping in r²SCAN+U, polymorph S622 (some columns)
ramp step   1: up U = 0.0000 eV  F+E_penalty+E_count = -164392.02108686 eV  (n_scf = 18, accepted)
ramp step   2: up U = 0.2500 eV  F+E_penalty+E_count = -164391.71757472 eV  (n_scf = 10, accepted)
ramp step   3: up U = 0.5000 eV  F+E_penalty+E_count = -164391.41727753 eV  (n_scf = 10, accepted)
ramp step   4: up U = 1.0000 eV  F+E_penalty+E_count = -164390.82634073 eV  (n_scf = 10, accepted)
ramp step   5: up U = 1.5000 eV  F+E_penalty+E_count = -164390.24829911 eV  (n_scf = 10, accepted)
ramp step   6: up U = 2.2500 eV  F+E_penalty+E_count = -164389.40544839 eV  (n_scf = 11, accepted)
ramp step   7: up U = 3.0000 eV  F+E_penalty+E_count = -164388.59166081 eV  (n_scf = 11, accepted)
ramp step   8: up U = 3.7500 eV  F+E_penalty+E_count = -164387.80688806 eV  (n_scf = 11, accepted)
ramp step   9: up U = 4.5000 eV  F+E_penalty+E_count = -164387.05100487 eV  (n_scf = 11, accepted)
ramp step  10: up U = 5.2500 eV  F+E_penalty+E_count = -164386.32379817 eV  (n_scf = 11, accepted)
ramp step  11: up U = 5.7000 eV  F+E_penalty+E_count = -164385.90111474 eV  (n_scf = 10, accepted)

The routes to the ground state at that U, polymorph S622. Each is named for its start, which the run is free to leave. The fillings tried have the nominal charge's count of electrons, or one within an electron of it. Where none of them beat the state that the search began with, an element's lowest filling is that state's
route                          E (eV)         gap (eV)  moments (μB)
lowest of all                  -164385.90111  0.88      Pd -0.00,-0.00,-0.00,-0.00
each element's lowest filling  -164385.90111  0.88      Pd +0.00,+0.00,+0.00,+0.00
Our code's search              -164385.90111  0.88      Pd +0.00,+0.00,+0.00,+0.00
U-ramping                      -164385.90111  0.88      Pd -0.00,-0.00,+0.00,+0.00

Starting structure, polymorph S77, as r²SCAN+rVV10 relaxed it
atoms  volume (Å³ an atom)
14     30.923

Our DFT code, linear response in r²SCAN+U, polymorph S77, in a first state, with U in = Pd 4.0 eV, cell repeated 1×1×1
Crystal: 14 atoms, lattice volume = 432.923 Å³
Pd (atom 4 and its equivalents): n₀ = 9.4413, χ₀ = -0.1685 eV⁻¹, χ = -0.0858 eV⁻¹, U = 5.710 eV

U by element, polymorph S77. The U used comes from the state before the last search, as the mean over that element's sites, and the last column is how far it moves when recalculated in that search's lowest state
element  U used (eV)  from             change (eV)
Pd       5.71         linear response  no usable value

Occupation-matrix control in r²SCAN+U, polymorph S77, Pd with 8 electrons: 12 of 12 starts converged, and the lowest 12 end within 1 meV an ion of each other
above lowest (eV an ion)  gap (eV)  moments (μB)
0.0000                    0.82      Pd +0.00,+0.00

Our DFT code, U-ramping in r²SCAN+U, polymorph S77 (some columns)
ramp step   1: up U = 0.0000 eV  F+E_penalty+E_count = -82196.13645712 eV  (n_scf = 18, accepted)
ramp step   2: up U = 0.2500 eV  F+E_penalty+E_count = -82195.98751714 eV  (n_scf = 10, accepted)
ramp step   3: up U = 0.5000 eV  F+E_penalty+E_count = -82195.84016295 eV  (n_scf = 10, accepted)
ramp step   4: up U = 1.0000 eV  F+E_penalty+E_count = -82195.55022024 eV  (n_scf = 10, accepted)
ramp step   5: up U = 1.5000 eV  F+E_penalty+E_count = -82195.26664343 eV  (n_scf = 10, accepted)
ramp step   6: up U = 2.2500 eV  F+E_penalty+E_count = -82194.85323539 eV  (n_scf = 11, accepted)
ramp step   7: up U = 3.0000 eV  F+E_penalty+E_count = -82194.45418366 eV  (n_scf = 10, accepted)
ramp step   8: up U = 3.7500 eV  F+E_penalty+E_count = -82194.06946459 eV  (n_scf = 11, accepted)
ramp step   9: up U = 4.5000 eV  F+E_penalty+E_count = -82193.69901344 eV  (n_scf = 10, accepted)
ramp step  10: up U = 5.2500 eV  F+E_penalty+E_count = -82193.34271966 eV  (n_scf = 10, accepted)
ramp step  11: up U = 5.7100 eV  F+E_penalty+E_count = -82193.13113061 eV  (n_scf = 10, accepted)

The routes to the ground state at that U, polymorph S77. Each is named for its start, which the run is free to leave. The fillings tried have the nominal charge's count of electrons, or one within an electron of it. Where none of them beat the state that the search began with, an element's lowest filling is that state's
route                          E (eV)        gap (eV)  moments (μB)
lowest of all                  -82193.13113  0.817     Pd +0.00,+0.00
each element's lowest filling  -82193.13113  0.817     Pd +0.00,+0.00
Our code's search              -82193.13113  0.817     Pd +0.00,+0.00
U-ramping                      -82193.13113  0.817     Pd -0.00,-0.00
